# A search under pressure: Nb5Ag3Cl28

DFT here is VASP in r²SCAN+rVV10.

P1 at 15 GPa, as DFT relaxed it:
P1; a 5.731, b 5.857, c 19.361, α 94.1, β 90.6, γ 93.7
Nb 0.179 0.693 0.812
Nb 0.448 0.415 0.222
Nb 0.328 0.502 0.002
Nb 0.244 0.609 0.419
Nb 0.028 0.798 0.611
Ag 0.773 0.074 0.368
Ag 0.568 0.258 0.699
Ag 0.898 0.018 0.120
Cl 0.941 0.812 0.487
Cl 0.596 0.451 0.433
Cl 0.395 0.809 0.925
Cl 0.802 0.464 0.599
Cl 0.958 0.700 0.338
Cl 0.003 0.356 0.752
Cl 0.104 0.390 0.894
Cl 0.684 0.985 0.599
Cl 0.114 0.162 0.020
Cl 0.545 0.524 0.807
Cl 0.273 0.033 0.193
Cl 0.394 0.041 0.801
Cl 0.888 0.855 0.728
Cl 0.040 0.289 0.460
Cl 0.220 0.157 0.609
Cl 0.134 0.527 0.167
Cl 0.610 0.308 0.946
Cl 0.587 0.327 0.101
Cl 0.712 0.726 0.198
Cl 0.333 0.616 0.547
Cl 0.905 0.879 0.878
Cl 0.484 0.818 0.066
Cl 0.779 0.229 0.252
Cl 0.251 0.274 0.324
Cl 0.446 0.730 0.311
Cl 0.333 0.683 0.686
Cl 0.433 0.972 0.448
Cl 0.966 0.664 0.026
Nb has 7 or 8 Cl at 2.24–2.71 Å; Ag has 6 or 7 Cl at 2.47–2.93 Å.

VASP's OSZICAR for P1 at 15 GPa, and the stress from its OUTCAR, to which the script adds a correction for the finite basis (the Pulay stress):
       N       E                     dE             d eps       ncg     rms          rms(c)
DAV:   1    -0.387683486098E+03   -0.38768E+03   -0.12043E-05  6328   0.195E-02    0.374E-02
DAV:   2    -0.387683486335E+03   -0.23722E-06   -0.26644E-06  5984   0.159E-02    0.364E-02
DAV:   3    -0.387683487239E+03   -0.90417E-06   -0.90267E-07  4960   0.154E-02    0.202E-02
DAV:   4    -0.387683488224E+03   -0.98494E-06   -0.15955E-06  4960   0.852E-03    0.508E-03
DAV:   5    -0.387683488026E+03    0.19776E-06   -0.10158E-06  4960   0.121E-02
   1 F= -.38768349E+03 E0= -.38768349E+03  d E =-.675036E-33
  in kB     145.50910   145.25923   145.85700    -0.22243    -0.34407     0.09330
  external pressure =      145.54 kB  Pullay stress =        0.00 kB

P2 at 15 GPa, as DFT relaxed it:
P1; a 5.688, b 5.776, c 19.707, α 95.7, β 93.0, γ 94.2
Nb 0.333 0.689 0.200
Nb 0.143 0.168 0.794
Nb 0.378 0.374 0.615
Nb 0.264 0.383 0.004
Nb 0.461 0.652 0.391
Ag 0.934 0.221 0.294
Ag 0.931 0.819 0.561
Ag 0.680 0.789 0.901
Cl 0.556 0.513 0.517
Cl 0.534 0.025 0.594
Cl 0.162 0.719 0.082
Cl 0.700 0.973 0.447
Cl 0.062 0.317 0.534
Cl 0.143 0.026 0.201
Cl 0.099 0.666 0.942
Cl 0.192 0.816 0.465
Cl 0.982 0.149 0.908
Cl 0.643 0.887 0.152
Cl 0.950 0.492 0.798
Cl 0.484 0.407 0.270
Cl 0.133 0.743 0.318
Cl 0.749 0.566 0.652
Cl 0.266 0.274 0.394
Cl 0.797 0.935 0.770
Cl 0.452 0.358 0.880
Cl 0.961 0.188 0.054
Cl 0.046 0.156 0.668
Cl 0.802 0.460 0.396
Cl 0.952 0.479 0.191
Cl 0.334 0.844 0.818
Cl 0.481 0.315 0.739
Cl 0.465 0.051 0.996
Cl 0.640 0.592 0.014
Cl 0.612 0.898 0.301
Cl 0.240 0.701 0.668
Cl 0.447 0.353 0.125
Nb has 7 or 8 Cl at 2.23–2.73 Å; Ag has 6 or 7 Cl at 2.46–2.90 Å.

VASP's OSZICAR for P2 at 15 GPa, and the stress from its OUTCAR, to which the script adds a correction for the finite basis (the Pulay stress):
       N       E                     dE             d eps       ncg     rms          rms(c)
DAV:   1    -0.387342580217E+03   -0.38734E+03   -0.13218E+01 11536   0.171E+01    0.384E+01
DAV:   2    -0.387061938537E+03    0.28064E+00   -0.14903E+00 11856   0.852E+00    0.216E+01
DAV:   3    -0.387281698878E+03   -0.21976E+00   -0.50868E-01 11768   0.518E+00    0.637E+00
DAV:   4    -0.386966900199E+03    0.31480E+00   -0.28005E-01 12016   0.373E+00    0.424E+00
DAV:   5    -0.386982525236E+03   -0.15625E-01   -0.85527E-02 11024   0.114E+00    0.317E+00
DAV:   6    -0.386982590499E+03   -0.65264E-04   -0.10609E-02 13744   0.421E-01    0.173E+00
DAV:   7    -0.386983343165E+03   -0.75267E-03   -0.23465E-03 12896   0.191E-01    0.126E+00
DAV:   8    -0.386983178553E+03    0.16461E-03   -0.60764E-04 12032   0.204E-01    0.102E+00
DAV:   9    -0.386983036097E+03    0.14246E-03   -0.31696E-04 10856   0.658E-02    0.371E-01
DAV:  10    -0.386982991469E+03    0.44628E-04   -0.26040E-04 12816   0.703E-02    0.673E-02
DAV:  11    -0.386982991353E+03    0.11645E-06   -0.36987E-05  6112   0.275E-02
   1 F= -.38698299E+03 E0= -.38698299E+03  d E =-.194951E-54
  in kB     146.48684   146.56974   146.46821    -0.02619     0.06989     0.14620
  external pressure =      146.51 kB  Pullay stress =        0.00 kB

S140 at 15 GPa, as DFT relaxed it:
P1; a 6.028, b 10.796, c 10.829, α 98.0, β 105.4, γ 93.2
Nb 0.079 0.160 0.768
Nb 0.318 0.257 0.285
Nb 0.541 0.848 0.019
Nb 0.680 0.692 0.538
Nb 0.843 0.560 0.026
Ag 0.139 0.845 0.401
Ag 0.889 0.102 0.396
Ag 0.510 0.312 0.660
Cl 0.600 0.168 0.201
Cl 0.795 0.246 0.852
Cl 0.331 0.582 0.513
Cl 0.097 0.340 0.666
Cl 0.555 0.826 0.382
Cl 0.543 0.501 0.840
Cl 0.357 0.261 0.944
Cl 0.055 0.334 0.387
Cl 0.295 0.735 0.842
Cl 0.804 0.577 0.378
Cl 0.552 0.657 0.119
Cl 0.312 0.075 0.388
Cl 0.855 0.758 0.939
Cl 0.048 0.819 0.596
Cl 0.042 0.155 0.110
Cl 0.357 0.435 0.207
Cl 0.288 0.909 0.125
Cl 0.117 0.501 0.936
Cl 0.601 0.016 0.933
Cl 0.047 0.985 0.856
Cl 0.776 0.069 0.584
Cl 0.589 0.840 0.683
Cl 0.850 0.919 0.207
Cl 0.109 0.666 0.210
Cl 0.868 0.574 0.681
Cl 0.625 0.339 0.471
Cl 0.793 0.398 0.123
Cl 0.339 0.076 0.666
Nb has 6 Cl at 2.21–2.48 Å; Ag has 5 Cl at 2.37–2.72 Å.

VASP's OSZICAR for S140 at 15 GPa, and the stress from its OUTCAR, to which the script adds a correction for the finite basis (the Pulay stress):
       N       E                     dE             d eps       ncg     rms          rms(c)
DAV:   1    -0.389724072023E+03   -0.38972E+03   -0.11842E+01  6968   0.119E+01    0.371E+01
DAV:   2    -0.389570492483E+03    0.15358E+00   -0.88966E-01  8544   0.637E+00    0.204E+01
DAV:   3    -0.389658261827E+03   -0.87769E-01   -0.37263E-01  9080   0.494E+00    0.694E+00
DAV:   4    -0.389528542292E+03    0.12972E+00   -0.15925E-01  8904   0.320E+00    0.339E+00
DAV:   5    -0.389534748840E+03   -0.62065E-02   -0.41584E-02  8280   0.114E+00    0.104E+00
DAV:   6    -0.389535518866E+03   -0.77003E-03   -0.69272E-03  8616   0.445E-01    0.848E-01
DAV:   7    -0.389535610708E+03   -0.91842E-04   -0.77003E-04  8216   0.141E-01    0.124E+00
DAV:   8    -0.389535341122E+03    0.26959E-03   -0.51817E-04  9344   0.133E-01    0.149E-01
DAV:   9    -0.389535337905E+03    0.32161E-05   -0.22148E-04  7744   0.581E-02    0.356E-02
DAV:  10    -0.389535333440E+03    0.44650E-05   -0.15616E-05  3664   0.178E-02
   1 F= -.38953533E+03 E0= -.38953533E+03  d E =-.422340E-15
  in kB     146.58827   146.75668   147.13079    -0.36080     0.16808    -0.23358
  external pressure =      146.83 kB  Pullay stress =        0.00 kB

S1 at 15 GPa, as DFT relaxed it:
P1; a 5.587, b 10.116, c 12.431, α 89.5, β 88.7, γ 74.1
Nb 0.557 0.840 0.417
Nb 0.397 0.164 0.579
Nb 0.265 0.443 0.237
Nb 0.687 0.574 0.755
Nb 0.973 0.990 0.973
Ag 0.764 0.391 0.986
Ag 0.198 0.580 0.009
Ag 0.465 0.049 0.193
Cl 0.638 0.185 0.973
Cl 0.717 0.881 0.071
Cl 0.682 0.926 0.584
Cl 0.846 0.936 0.335
Cl 0.289 0.799 0.010
Cl 0.995 0.655 0.204
Cl 0.384 0.476 0.839
Cl 0.589 0.245 0.248
Cl 0.998 0.645 0.677
Cl 0.246 0.083 0.888
Cl 0.840 0.915 0.820
Cl 0.270 0.079 0.406
Cl 0.396 0.514 0.390
Cl 0.565 0.495 0.604
Cl 0.242 0.794 0.515
Cl 0.713 0.210 0.480
Cl 0.781 0.641 0.928
Cl 0.175 0.342 0.073
Cl 0.836 0.641 0.446
Cl 0.562 0.202 0.732
Cl 0.044 0.079 0.144
Cl 0.113 0.065 0.653
Cl 0.125 0.366 0.550
Cl 0.398 0.799 0.260
Cl 0.579 0.530 0.147
Cl 0.961 0.355 0.791
Cl 0.976 0.361 0.321
Cl 0.402 0.783 0.753
Nb has 6 Cl at 2.21–2.52 Å; Ag has 6 Cl at 2.38–2.82 Å.

VASP's OSZICAR for S1 at 15 GPa, and the stress from its OUTCAR, to which the script adds a correction for the finite basis (the Pulay stress):
       N       E                     dE             d eps       ncg     rms          rms(c)
DAV:   1    -0.390466245920E+03   -0.39047E+03   -0.13551E+01  8072   0.161E+01    0.383E+01
DAV:   2    -0.389882874896E+03    0.58337E+00   -0.21630E+00  8368   0.127E+01    0.209E+01
DAV:   3    -0.390128954236E+03   -0.24608E+00   -0.92228E-01  9112   0.684E+00    0.481E+00
DAV:   4    -0.389734025146E+03    0.39493E+00   -0.45218E-01  8816   0.479E+00    0.310E+00
DAV:   5    -0.389753078379E+03   -0.19053E-01   -0.12089E-01  7936   0.166E+00    0.219E+00
DAV:   6    -0.389753997490E+03   -0.91911E-03   -0.15024E-02  8752   0.517E-01    0.195E+00
DAV:   7    -0.389754072824E+03   -0.75335E-04   -0.89929E-04  8296   0.106E-01    0.156E+00
DAV:   8    -0.389754317585E+03   -0.24476E-03   -0.12226E-03  7856   0.127E-01    0.942E-01
DAV:   9    -0.389754078549E+03    0.23904E-03   -0.68811E-04  8616   0.210E-01    0.617E-01
DAV:  10    -0.389754077737E+03    0.81255E-06   -0.20592E-04  7568   0.434E-02    0.520E-01
DAV:  11    -0.389754047252E+03    0.30485E-04   -0.36578E-05  5400   0.737E-02    0.525E-01
DAV:  12    -0.389754047510E+03   -0.25854E-06   -0.29187E-04  7464   0.431E-02    0.100E-01
DAV:  13    -0.389754033350E+03    0.14160E-04   -0.38606E-05  5192   0.298E-02    0.655E-02
DAV:  14    -0.389754029226E+03    0.41247E-05   -0.95607E-06  3472   0.155E-02
   1 F= -.38975403E+03 E0= -.38975403E+03  d E =-.205227E-56
  in kB     147.01584   146.79077   147.49973    -0.11847    -0.05020     0.17106
  external pressure =      147.10 kB  Pullay stress =        0.00 kB

AgCl at 15 GPa, as DFT relaxed it:
P21/m; a 3.349, b 4.051, c 5.198, α 90.0, β 108.5, γ 90.0
Ag 2e 0.902 0.250 0.804
Cl 2e 0.637 0.250 0.274
Ag has 7 Cl at 2.61–2.87 Å.

VASP's OSZICAR for AgCl at 15 GPa, and the stress from its OUTCAR, to which the script adds a correction for the finite basis (the Pulay stress):
       N       E                     dE             d eps       ncg     rms          rms(c)
DAV:   1    -0.511202419612E+02   -0.51120E+02   -0.11839E+00  8544   0.124E+01    0.146E+00
DAV:   2    -0.511011338773E+02    0.19108E-01   -0.10884E-01  9920   0.624E+00    0.915E-01
DAV:   3    -0.511009048605E+02    0.22902E-03   -0.11958E-02  9256   0.929E-01    0.411E-01
DAV:   4    -0.511006842659E+02    0.22059E-03   -0.20066E-03  8768   0.895E-01    0.108E-01
DAV:   5    -0.511005772621E+02    0.10700E-03   -0.44073E-04 10016   0.379E-01    0.226E-02
DAV:   6    -0.511005833803E+02   -0.61182E-05   -0.42282E-05  8272   0.409E-02    0.197E-02
DAV:   7    -0.511005891730E+02   -0.57927E-05   -0.57227E-06  7656   0.311E-02    0.264E-03
DAV:   8    -0.511005899771E+02   -0.80406E-06   -0.79556E-07  4592   0.794E-03
   1 F= -.51100590E+02 E0= -.51100590E+02  d E =-.771503E-53
  in kB     142.27107   143.05968   143.51118     0.00000     0.00000    -0.12316
  external pressure =      142.95 kB  Pullay stress =        0.00 kB

NbCl5 at 15 GPa, as DFT relaxed it:
P-1; a 5.464, b 6.067, c 7.528, α 104.1, β 110.7, γ 90.5
Nb 2i 0.885 0.766 0.769
Cl 2i 0.967 0.571 0.299
Cl 2i 0.188 0.952 0.698
Cl 2i 0.439 0.247 0.516
Cl 2i 0.386 0.352 0.095
Cl 2i 0.776 0.154 0.898
Nb has 6 Cl at 2.22–2.48 Å.

VASP's OSZICAR for NbCl5 at 15 GPa, and the stress from its OUTCAR, to which the script adds a correction for the finite basis (the Pulay stress):
       N       E                     dE             d eps       ncg     rms          rms(c)
DAV:   1    -0.125460219905E+03   -0.12546E+03   -0.36124E+00  6606   0.102E+01    0.256E+01
DAV:   2    -0.125425416426E+03    0.34803E-01   -0.20194E-01  7176   0.339E+00    0.124E+01
DAV:   3    -0.125429923705E+03   -0.45073E-02   -0.70755E-02  8320   0.234E+00    0.327E+00
DAV:   4    -0.125416662142E+03    0.13262E-01   -0.20422E-02  7992   0.135E+00    0.165E+00
DAV:   5    -0.125417188808E+03   -0.52667E-03   -0.40798E-03  6648   0.350E-01    0.601E-01
DAV:   6    -0.125417476845E+03   -0.28804E-03   -0.12853E-03  7024   0.165E-01    0.173E-01
DAV:   7    -0.125417407076E+03    0.69770E-04   -0.97947E-05  7976   0.775E-02    0.225E-01
DAV:   8    -0.125417398194E+03    0.88818E-05   -0.12754E-04  6568   0.442E-02    0.338E-02
DAV:   9    -0.125417398545E+03   -0.35148E-06   -0.12167E-05  4720   0.194E-02
   1 F= -.12541740E+03 E0= -.12541740E+03  d E =-.469712E-37
  in kB     147.06702   146.81405   147.18513     0.07212    -0.03189     0.07984
  external pressure =      147.02 kB  Pullay stress =        0.00 kB
